# A search for the first reaction for F2-1: K3AgSe2O6

Its self-consistent runs, the preliminary ones and those for corrections included. Energies and band edges depend on the cutoff and k-points, and different programs and functionals share no zero
| Program | Functional | Cutoff (eV) | Cell | Å³/atom | k-points | Energy (eV) | Pressure (GPa) | Largest force (eV/Å) |
| --- | --- | --- | --- | --- | --- | --- | --- | --- |
| VASP | r2scan+rvv10 (spin) | 500 | Ag8Se4 | 20.184 | 10 | −208.00235 |  | 0.0681 |
| VASP | r2scan+rvv10 | 600 | Ag8Se4 | 19.681 | 12 | −208.23296 | 0.037 | 0.0096 |
| VASP | r2scan+rvv10 (spin) | 500 | Ag8Se4 | 19.681 | 24 | −208.08990 |  | 0.0085 |
| VASP | r2scan+rvv10 | 500 | Ag8Se4 | 19.681 | 24 | −208.08989 |  | 0.0120 |
| VASP | r2scan+rvv10 | 600 | Ag8Se4 | 19.681 | 48 | −208.24038 | 0.020 | 0.0089 |
| VASP | r2scan+rvv10 (spin) | 500 | K8Se4O16 | 17.061 | 6 | −258.66438 |  | 0.2420 |
| VASP | r2scan+rvv10 | 600 | K8Se4O16 | 16.405 | 5 | −258.74893 | −0.015 | 0.0121 |
| VASP | r2scan+rvv10 | 600 | K8Se4O16 | 16.405 | 16 | −258.75004 | −0.026 | 0.0114 |
| VASP | r2scan+rvv10 (spin) | 500 | Zn4O8 | 9.665 | 8 | −91.44643 |  | 0.0824 |
| VASP | r2scan+rvv10 | 600 | Zn4O8 | 9.568 | 6 | −91.43983 | 0.097 | 0.0053 |
| VASP | r2scan+rvv10 | 600 | Zn4O8 | 9.568 | 22 | −91.43944 | 0.232 | 0.0064 |
| VASP | r2scan+rvv10 (spin) | 500 | Zn2O2 | 11.788 | 21 | −35.15906 |  | 0.0176 |
| VASP | r2scan+rvv10 | 600 | Zn2O2 | 11.757 | 10 | −35.15202 | −0.087 | 0.0009 |
| VASP | r2scan+rvv10 | 600 | Zn2O2 | 11.757 | 48 | −35.15797 | −0.015 | 0.0007 |
| VASP | r2scan+rvv10 (spin) | 500 | Zn1O1 | 11.784 | 16 | −17.56121 |  | 0.0000 |
| VASP | r2scan+rvv10 | 600 | Zn1O1 | 11.739 | 10 | −17.55696 | −0.079 | 0.0000 |
| VASP | r2scan+rvv10 | 600 | Zn1O1 | 11.739 | 35 | −17.56191 | −0.013 | 0.0000 |
| VASP | r2scan+rvv10 (spin) | 500 | Zn4O4 | 12.324 | 12 | −70.00801 |  | 0.0196 |
| VASP | r2scan+rvv10 | 600 | Zn4O4 | 12.273 | 9 | −70.00245 | −0.028 | 0.0012 |
| VASP | r2scan+rvv10 | 600 | Zn4O4 | 12.273 | 33 | −70.00913 | −0.008 | 0.0010 |
| VASP | r2scan+rvv10 (spin) | 500 | K4Se2O6 | 18.960 | 8 | −115.28566 |  | 0.1335 |
| VASP | r2scan+rvv10 | 600 | K4Se2O6 | 18.366 | 6 | −115.31293 | −0.055 | 0.0062 |
| VASP | r2scan+rvv10 | 600 | K4Se2O6 | 18.366 | 23 | −115.31323 | 0.004 | 0.0032 |
| VASP | r2scan+rvv10 (spin) | 500 | K4Zn12O14 | 12.959 | 6 | −264.24856 |  | 0.1425 |
| VASP | r2scan+rvv10 | 600 | K4Zn12O14 | 12.839 | 5 | −264.29468 | −0.037 | 0.0185 |
| VASP | r2scan+rvv10 | 600 | K4Zn12O14 | 12.839 | 15 | −264.31045 | −0.440 | 0.0212 |
| VASP | r2scan+rvv10 (spin) | 500 | K2Zn1Se2O6 | 14.871 | 12 | −104.11258 |  | 0.1867 |
| VASP | r2scan+rvv10 | 600 | K2Zn1Se2O6 | 14.576 | 9 | −104.12032 | 0.018 | 0.0094 |
| VASP | r2scan+rvv10 | 600 | K2Zn1Se2O6 | 14.576 | 46 | −104.12038 | 0.050 | 0.0104 |
